# Phonons of Te in DFT: MnAsTe4F

Calculated with VASP (r²SCAN+rVV10) and phonopy.

## The displacements

| Run | Atom | Displacement (Å) | Energy above the undisplaced cell (meV) | Restoring force over displacement (eV/Å²) | Electronic steps |
| --- | --- | --- | --- | --- | --- |
| 1 | Te 1 | −0.0083 0.0144 0.0110 | 1.52 | 4.701 | 9 |
| 2 | Te 1 | −0.0167 0.0000 −0.0110 | 1.19 | 4.564 | 11 |
| 3 | Te 1 | −0.0083 −0.0144 0.0110 | 0.40 | 3.430 | 9 |
| 4 | Te 1 | 0.0083 −0.0144 −0.0110 | 0.44 | 4.961 | 11 |
| 5 | Te 1 | 0.0167 0.0000 0.0110 | 0.71 | 4.804 | 8 |
| 6 | Te 1 | 0.0083 0.0144 −0.0110 | 1.00 | 3.452 | 9 |

## The run that the report quotes

```
DAV:   5    -0.908833277519E+03    0.13164E-03   -0.86632E-04  2552   0.580E-02    0.165E-01
DAV:   6    -0.908833230468E+03    0.47051E-04   -0.23199E-04  2560   0.315E-02    0.959E-02
DAV:   7    -0.908833241470E+03   -0.11002E-04   -0.93779E-05  2576   0.185E-02    0.190E-02
DAV:   8    -0.908833244815E+03   -0.33453E-05   -0.91061E-06  2432   0.591E-03    0.236E-02
DAV:   9    -0.908833245904E+03   -0.10895E-05   -0.29327E-07  1224   0.142E-03    0.958E-03
DAV:  10    -0.908833247556E+03   -0.16516E-05   -0.16755E-07  1224   0.126E-03    0.217E-03
DAV:  11    -0.908833247198E+03    0.35761E-06   -0.23784E-08  1224   0.446E-04
   1 F= -.90883325E+03 E0= -.90883325E+03  d E =-.164528E-14
```

```
  FREE ENERGIE OF THE ION-ELECTRON SYSTEM (eV)
  ---------------------------------------------------
  free  energy   TOTEN  =      -908.83324720 eV

  energy  without entropy=     -908.83324720  energy(sigma->0) =     -908.83324720
 POSITION                                       TOTAL-FORCE (eV/Angst)
 -----------------------------------------------------------------------------------
     -9.55457      1.01249     -3.97458        -0.015927      0.044896      0.059444
     -9.56291     -6.74133      1.98176         0.017002     -0.029476     -0.000856
     -9.56291      1.02693      7.92705         0.014886     -0.029049      0.000370
    -14.04792      1.02693      1.98176         0.014243     -0.030687      0.000919
     -7.32041     -2.85720      7.92705         0.019416     -0.032000      0.000916
    -11.80541     -2.85720      1.98176         0.014613     -0.029668      0.001552
     -7.32041     -2.85720      1.98176         0.015134     -0.028687     -0.000242
     -2.83540     -2.85720      1.98176         0.012934     -0.030493      0.001229
     -9.56291      1.02693      1.98176         0.014440     -0.028626     -0.000642
     -5.07790      1.02693      1.98176         0.016321     -0.030163     -0.000272
    -11.80541      4.91106      1.98176         0.017797     -0.033545      0.001638
     -7.32041      4.91106      1.98176         0.015331     -0.030342     -0.000631
     -7.78422      0.00000     -1.98176        -0.013229     -0.013860      0.003171
     -3.29922      0.00000     -1.98176        -0.036578      0.002702     -0.001961
     -7.78422      0.00000      9.90882        -0.023024      0.004376     -0.011114
    -12.26923      0.00000      3.96353        -0.032014      0.002364     -0.000307
    -10.02673      3.88413     -1.98176        -0.034818     -0.002120     -0.003688
    -10.02673     -3.88413      3.96353        -0.031778      0.002098      0.001005
     -5.54172     -3.88413      3.96353        -0.035070      0.000772      0.001093
    -10.02673     -3.88413     -1.98176        -0.032583      0.002923     -0.000513
     -7.78422      0.00000      3.96353        -0.032919      0.001875     -0.000334
     -3.29922      0.00000      3.96353        -0.034696     -0.000134     -0.002801
    -10.02673      3.88413      3.96353        -0.033229      0.001891     -0.000809
     -5.54172      3.88413      3.96353        -0.033165     -0.000688     -0.003044
    -11.80541     -4.91106     -0.00000         0.021845      0.028509     -0.002698
    -11.80541      2.85720      5.94529         0.017954      0.027283      0.000527
     -7.32041      2.85720      5.94529         0.017403      0.028305     -0.000836
    -11.80541      2.85720     -0.00000         0.019876      0.030642     -0.001900
     -5.07790     -1.02693      5.94529         0.019267      0.029225     -0.000070
     -9.56291     -1.02693     -0.00000         0.015092      0.026903      0.000756
     -5.07790     -1.02693      0.00000         0.018413      0.029245      0.002523
     -5.07790      6.74133      5.94529         0.019143     -0.029319     -0.039935
     -7.32041      2.85720     -0.00000         0.017374      0.030193      0.000695
     -7.32041     -4.91106      5.94529         0.017644      0.030096     -0.002449
    -14.04792     -1.02693      5.94529         0.016103      0.026459     -0.000208
     -9.56291     -1.02693      5.94529         0.016800      0.028100     -0.000530
 -----------------------------------------------------------------------------------
    total drift:                               -0.000043     -0.000082     -0.000026
```

## Frequencies at the wave vectors that the supercell holds, in THz

(−0.167, 0.333, 0.333): 1.05 1.27 1.48 2.31 2.41 2.80 3.94 4.10 4.33

(0.500, 0.000, 0.000): 1.26 1.40 1.55 2.13 2.66 2.74 3.92 4.12 4.42

(−0.333, −0.333, −0.333): 1.41 1.56 1.71 2.33 2.44 2.71 3.90 4.04 4.28

Further known sources of error: the form of the fit or interpolation.
